# A shear to the peak of the stress for S1: Ba4SnW3O14

Its self-consistent runs, the preliminary ones and those for corrections included. Energies and band edges depend on the cutoff and k-points, and different programs and functionals share no zero. A gap that is reported also takes in k-points off these meshes
| Program | Functional | Cutoff (eV) | Cell | Å³/atom | k-points | Energy (eV) | Band edges on its mesh (eV) | Pressure (GPa) | Largest force (eV/Å) |
| --- | --- | --- | --- | --- | --- | --- | --- | --- | --- |
| Our DFT code | r2scan+rvv10 | 500 | Ba4Sn1W3O14 | 15.211 | 12 | −69049.03926 | 8.7697 11.7649 | −0.004 | 0.0035 |
| Our DFT code | r2scan+rvv10 | 500 | Ba4Sn1W3O14 | 15.211 | 44 | −69049.03928 | 8.7681 11.7649 | −0.004 | 0.0034 |
| Our DFT code | r2scan+rvv10 | 500 | Ba4Sn1W3O14 | 15.211 | 26 | −69049.03469 | 8.7666 11.7658 | 0.000 | 0.0016 |
| Our DFT code | r2scan+rvv10 | 500 | Ba4Sn1W3O14 | 15.363 | 26 | −69049.01848 | 8.6385 11.6091 | −0.829 | 0.0008 |
| Our DFT code | r2scan+rvv10 | 500 | Ba4Sn1W3O14 | 15.363 | 26 | −69049.02787 | 8.5927 11.6430 | −0.530 | 0.0009 |
| Our DFT code | r2scan+rvv10 | 500 | Ba4Sn1W3O14 | 15.363 | 26 | −69049.02194 | 8.6277 11.6271 | −0.620 | 0.0015 |
| Our DFT code | r2scan+rvv10 | 500 | Ba4Sn1W3O14 | 15.211 | 26 | −69049.02923 | 8.7664 11.7658 | 0.020 | 0.0007 |
| Our DFT code | r2scan+rvv10 | 500 | Ba4Sn1W3O14 | 15.211 | 26 | −69049.03140 | 8.7766 11.7679 | 0.012 | 0.0020 |
| Our DFT code | r2scan+rvv10 | 500 | Ba4Sn1W3O14 | 15.212 | 26 | −69049.03479 | 8.7658 11.7652 | −0.000 | 0.0023 |
| Our DFT code | r2scan+rvv10 | 500 | Ba4Sn1W3O14 | 15.215 | 26 | −69048.96910 | 8.7698 11.7764 | 0.036 | 0.0020 |
| Our DFT code | r2scan+rvv10 | 500 | Ba4Sn1W3O14 | 15.222 | 26 | −69048.96925 | 8.7644 11.7690 | −0.001 | 0.0006 |
| Our DFT code | r2scan+rvv10 | 500 | Ba4Sn1W3O14 | 15.236 | 26 | −69048.78188 | 8.7757 11.8017 | 0.040 | 0.0019 |
| Our DFT code | r2scan+rvv10 | 500 | Ba4Sn1W3O14 | 15.226 | 26 | −69048.78729 | 8.8076 11.8021 | 0.009 | 0.0006 |
| Our DFT code | r2scan+rvv10 | 500 | Ba4Sn1W3O14 | 15.202 | 26 | −69048.80638 | 8.8642 11.8145 | 0.349 | 0.0008 |
| Our DFT code | r2scan+rvv10 | 500 | Ba4Sn1W3O14 | 15.224 | 26 | −69048.78615 | 8.8677 11.7710 | 0.414 | 0.0012 |
| Our DFT code | r2scan+rvv10 | 500 | Ba4Sn1W3O14 | 15.254 | 26 | −69048.81243 | 8.7964 11.7715 | 0.249 | 0.0007 |
| Our DFT code | r2scan+rvv10 | 500 | Ba4Sn1W3O14 | 15.290 | 26 | −69048.81585 | 8.7426 11.7476 | 0.188 | 0.0020 |
| Our DFT code | r2scan+rvv10 | 500 | Ba4Sn1W3O14 | 15.397 | 26 | −69048.81984 | 8.6053 11.6743 | 0.027 | 0.0015 |
| Our DFT code | r2scan+rvv10 | 500 | Ba4Sn1W3O14 | 15.410 | 26 | −69048.82003 | 8.5906 11.6633 | 0.001 | 0.0007 |
| Our DFT code | r2scan+rvv10 | 500 | Ba4Sn1W3O14 | 15.598 | 26 | −69048.62722 | 8.4172 11.5666 | −0.265 | 0.0020 |
| Our DFT code | r2scan+rvv10 | 500 | Ba4Sn1W3O14 | 15.412 | 26 | −69048.65184 | 8.6035 11.7218 | −0.012 | 0.0010 |
| Our DFT code | r2scan+rvv10 | 500 | Ba4Sn1W3O14 | 15.396 | 26 | −69048.65236 | 8.6247 11.7321 | 0.005 | 0.0016 |
| Our DFT code | r2scan+rvv10 | 500 | Ba4Sn1W3O14 | 15.397 | 26 | −69048.65245 | 8.6261 11.7305 | −0.004 | 0.0006 |
| Our DFT code | r2scan+rvv10 | 500 | Ba4Sn1W3O14 | 15.316 | 26 | −69048.88038 | 8.6808 11.7055 | −0.315 | 0.0017 |
| Our DFT code | r2scan+rvv10 | 500 | Ba4Sn1W3O14 | 15.221 | 26 | −69048.88718 | 8.7920 11.7809 | −0.010 | 0.0006 |
| Our DFT code | r2scan+rvv10 | 500 | Ba4Sn1W3O14 | 15.222 | 26 | −69048.88718 | 8.7860 11.7822 | 0.003 | 0.0007 |
| Our DFT code | r2scan+rvv10 | 500 | Ba4Sn1W3O14 | 15.404 | 26 | −69048.73333 | 8.6086 11.6961 | 0.065 | 0.0019 |
| Our DFT code | r2scan+rvv10 | 500 | Ba4Sn1W3O14 | 15.434 | 26 | −69048.73349 | 8.5748 11.6738 | 0.010 | 0.0013 |
| Our DFT code | r2scan+rvv10 | 500 | Ba4Sn1W3O14 | 15.439 | 26 | −69048.73347 | 8.5689 11.6700 | −0.000 | 0.0009 |
| Our DFT code | r2scan+rvv10 | 500 | Ba4Sn1W3O14 | 15.222 | 26 | −69048.93140 | 8.7739 11.7743 | −0.003 | 0.0014 |
| Our DFT code | r2scan+rvv10 | 500 | Ba4Sn1W3O14 | 15.223 | 26 | −69048.93141 | 8.7717 11.7744 | 0.001 | 0.0009 |
| Our DFT code | r2scan+rvv10 | 500 | Ba4Sn1W3O14 | 15.316 | 26 | −69048.83217 | 8.6889 11.7162 | −0.298 | 0.0017 |
| Our DFT code | r2scan+rvv10 | 500 | Ba4Sn1W3O14 | 15.221 | 26 | −69048.83867 | 8.8088 11.7893 | −0.013 | 0.0024 |
| Our DFT code | r2scan+rvv10 | 500 | Ba4Sn1W3O14 | 15.219 | 26 | −69048.83867 | 8.8103 11.7917 | −0.001 | 0.0017 |
